# Thermoelectric transport: Ho2Re3H18, polymorph S32

The nominal charges in Ho2Re3H18 are Ho +3, Re +4 and H -1.

Seebeck coefficient from the bands alone at 300 K, by net doping, for S32 with a gap of 0.06 eV, across which heat excites carriers that cancel in it, in μV/K (VASP, r²SCAN without spin–orbit coupling; BoltzTraP2; ± is the largest change with a tenth of the k-points left out)
| State | Carriers | 10¹⁸ per cm³ | 10¹⁹ | 10²⁰ | 10¹⁹, with the rate following the density of states |
| --- | --- | --- | --- | --- | --- |
| S32 | holes | −53 | −7.8 ± 0.4 | +99 | +96 |
| S32 | electrons | −64 | −108 ± 1 | −198 | +71 |

No power factor or zT
Neither is given for holes and electrons, since their scattering wasn't calculated.
